# Phonons of S3 in DFT: MnAsTe4F

Calculated with VASP (r²SCAN+rVV10) and phonopy.

## The displacements

| Run | Atom | Displacement (Å) | Energy above the undisplaced cell (meV) | Restoring force over displacement (eV/Å²) | Electronic steps |
| --- | --- | --- | --- | --- | --- |
| 1 | F 1 | 0.0200 0.0000 0.0001 | 1.48 | 7.411 | 24 |
| 2 | F 1 | 0.0002 0.0200 −0.0001 | 0.58 | 4.182 | 26 |
| 3 | F 1 | 0.0002 0.0008 0.0200 | 0.73 | 2.359 | 24 |
| 4 | F 3 | 0.0200 0.0000 0.0001 | 1.51 | 7.496 | 23 |
| 5 | F 3 | 0.0002 0.0200 −0.0001 | 0.59 | 3.757 | 26 |
| 6 | F 3 | 0.0002 0.0008 0.0200 | 0.51 | 1.904 | 26 |
| 7 | Mn 5 | 0.0200 0.0000 0.0001 | 1.35 | 7.262 | 25 |
| 8 | Mn 5 | 0.0002 0.0200 −0.0001 | 1.06 | 5.928 | 24 |
| 9 | Mn 5 | 0.0002 0.0008 0.0200 | 0.34 | 4.400 | 25 |
| 10 | Mn 7 | 0.0200 0.0000 0.0001 | 1.47 | 7.166 | 26 |
| 11 | Mn 7 | 0.0002 0.0200 −0.0001 | 1.56 | 6.143 | 23 |
| 12 | Mn 7 | 0.0002 0.0008 0.0200 | 0.35 | 2.394 | 24 |
| 13 | As 9 | 0.0200 0.0000 0.0001 | 0.13 | 4.878 | 26 |
| 14 | As 9 | 0.0002 0.0200 −0.0001 | 1.34 | 6.799 | 27 |
| 15 | As 9 | 0.0002 0.0008 0.0200 | 1.69 | 7.378 | 28 |
| 16 | As 11 | 0.0200 0.0000 0.0001 | 1.83 | 3.087 | 26 |
| 17 | As 11 | 0.0002 0.0200 −0.0001 | 1.59 | 3.714 | 28 |
| 18 | As 11 | 0.0002 0.0008 0.0200 | 0.62 | 5.587 | 24 |
| 19 | Te 13 | 0.0200 0.0000 0.0001 | 1.47 | 4.087 | 26 |
| 20 | Te 13 | 0.0002 0.0200 −0.0001 | 1.08 | 4.122 | 25 |
| 21 | Te 13 | 0.0002 0.0008 0.0200 | 0.41 | 4.686 | 29 |
| 22 | Te 15 | 0.0200 0.0000 0.0001 | 0.17 | 4.097 | 26 |
| 23 | Te 15 | 0.0002 0.0200 −0.0001 | 0.56 | 4.437 | 24 |
| 24 | Te 15 | 0.0002 0.0008 0.0200 | 0.70 | 4.109 | 23 |
| 25 | Te 17 | 0.0200 0.0000 0.0001 | −0.69 | 3.529 | 28 |
| 26 | Te 17 | 0.0002 0.0200 −0.0001 | 1.01 | 5.382 | 27 |
| 27 | Te 17 | 0.0002 0.0008 0.0200 | 0.45 | 7.927 | 23 |
| 28 | Te 19 | 0.0200 0.0000 0.0001 | 0.62 | 4.287 | 26 |
| 29 | Te 19 | 0.0002 0.0200 −0.0001 | 0.26 | 5.608 | 24 |
| 30 | Te 19 | 0.0002 0.0008 0.0200 | 2.12 | 4.101 | 25 |
| 31 | Te 21 | 0.0200 0.0000 0.0001 | 1.17 | 4.677 | 23 |
| 32 | Te 21 | 0.0002 0.0200 −0.0001 | 1.22 | 4.670 | 24 |
| 33 | Te 21 | 0.0002 0.0008 0.0200 | 1.27 | 4.240 | 25 |
| 34 | Te 23 | 0.0200 0.0000 0.0001 | 1.27 | 3.671 | 26 |
| 35 | Te 23 | 0.0002 0.0200 −0.0001 | 0.63 | 4.634 | 25 |
| 36 | Te 23 | 0.0002 0.0008 0.0200 | 1.60 | 6.376 | 26 |
| 37 | Te 25 | 0.0200 0.0000 0.0001 | 0.25 | 4.051 | 27 |
| 38 | Te 25 | 0.0002 0.0200 −0.0001 | 0.59 | 4.325 | 29 |
| 39 | Te 25 | 0.0002 0.0008 0.0200 | 1.43 | 3.909 | 24 |
| 40 | Te 27 | 0.0200 0.0000 0.0001 | 1.97 | 4.444 | 29 |
| 41 | Te 27 | 0.0002 0.0200 −0.0001 | 1.46 | 4.034 | 28 |
| 42 | Te 27 | 0.0002 0.0008 0.0200 | 0.83 | 4.862 | 26 |
| 43 | F 1 | −0.0200 −0.0000 −0.0001 | 1.47 | 7.416 | 29 |
| 44 | F 1 | −0.0002 −0.0200 0.0001 | 0.99 | 3.809 | 24 |
| 45 | F 1 | −0.0002 −0.0008 −0.0200 | 0.23 | 2.472 | 25 |
| 46 | F 3 | −0.0200 −0.0000 −0.0001 | 1.50 | 7.539 | 29 |
| 47 | F 3 | −0.0002 −0.0200 0.0001 | 0.96 | 4.141 | 29 |
| 48 | F 3 | −0.0002 −0.0008 −0.0200 | 0.24 | 1.914 | 27 |
| 49 | Mn 5 | −0.0200 −0.0000 −0.0001 | 1.39 | 6.886 | 25 |
| 50 | Mn 5 | −0.0002 −0.0200 0.0001 | 1.23 | 5.311 | 23 |
| 51 | Mn 5 | −0.0002 −0.0008 −0.0200 | 1.34 | 4.228 | 29 |
| 52 | Mn 7 | −0.0200 −0.0000 −0.0001 | 1.53 | 7.933 | 28 |
| 53 | Mn 7 | −0.0002 −0.0200 0.0001 | 0.96 | 6.805 | 31 |
| 54 | Mn 7 | −0.0002 −0.0008 −0.0200 | 0.67 | 2.624 | 24 |
| 55 | As 9 | −0.0200 −0.0000 −0.0001 | 1.77 | 4.660 | 23 |
| 56 | As 9 | −0.0002 −0.0200 0.0001 | 1.33 | 6.649 | 26 |
| 57 | As 9 | −0.0002 −0.0008 −0.0200 | 1.33 | 7.763 | 28 |
| 58 | As 11 | −0.0200 −0.0000 −0.0001 | −0.57 | 3.168 | 28 |
| 59 | As 11 | −0.0002 −0.0200 0.0001 | −0.10 | 3.798 | 23 |
| 60 | As 11 | −0.0002 −0.0008 −0.0200 | 1.70 | 6.015 | 23 |
| 61 | Te 13 | −0.0200 −0.0000 −0.0001 | 0.18 | 4.173 | 24 |
| 62 | Te 13 | −0.0002 −0.0200 0.0001 | 0.53 | 3.953 | 23 |
| 63 | Te 13 | −0.0002 −0.0008 −0.0200 | 1.44 | 4.624 | 26 |
| 64 | Te 15 | −0.0200 −0.0000 −0.0001 | 1.45 | 4.037 | 30 |
| 65 | Te 15 | −0.0002 −0.0200 0.0001 | 1.22 | 4.480 | 23 |
| 66 | Te 15 | −0.0002 −0.0008 −0.0200 | 0.92 | 3.976 | 24 |
| 67 | Te 17 | −0.0200 −0.0000 −0.0001 | 2.08 | 3.477 | 26 |
| 68 | Te 17 | −0.0002 −0.0200 0.0001 | 1.14 | 5.418 | 25 |
| 69 | Te 17 | −0.0002 −0.0008 −0.0200 | 2.64 | 7.576 | 28 |
| 70 | Te 19 | −0.0200 −0.0000 −0.0001 | 1.08 | 4.275 | 26 |
| 71 | Te 19 | −0.0002 −0.0200 0.0001 | 1.94 | 5.426 | 27 |
| 72 | Te 19 | −0.0002 −0.0008 −0.0200 | −0.42 | 4.373 | 25 |
| 73 | Te 21 | −0.0200 −0.0000 −0.0001 | 0.70 | 4.722 | 26 |
| 74 | Te 21 | −0.0002 −0.0200 0.0001 | 0.72 | 4.718 | 21 |
| 75 | Te 21 | −0.0002 −0.0008 −0.0200 | 0.43 | 4.322 | 29 |
| 76 | Te 23 | −0.0200 −0.0000 −0.0001 | 0.19 | 3.672 | 26 |
| 77 | Te 23 | −0.0002 −0.0200 0.0001 | 1.26 | 4.747 | 23 |
| 78 | Te 23 | −0.0002 −0.0008 −0.0200 | 0.88 | 6.005 | 24 |
| 79 | Te 25 | −0.0200 −0.0000 −0.0001 | 1.35 | 4.015 | 23 |
| 80 | Te 25 | −0.0002 −0.0200 0.0001 | 1.17 | 4.520 | 26 |
| 81 | Te 25 | −0.0002 −0.0008 −0.0200 | 0.15 | 3.992 | 28 |
| 82 | Te 27 | −0.0200 −0.0000 −0.0001 | −0.17 | 4.536 | 24 |
| 83 | Te 27 | −0.0002 −0.0200 0.0001 | 0.16 | 4.108 | 28 |
| 84 | Te 27 | −0.0002 −0.0008 −0.0200 | 1.08 | 4.718 | 23 |

## The run that the report quotes

```
DAV:  22    -0.554442052145E+03   -0.56883E-04   -0.15030E-06  4544   0.264E-02    0.714E-03
DAV:  23    -0.554442055210E+03   -0.30651E-05   -0.25414E-06  4832   0.195E-02    0.339E-03
DAV:  24    -0.554442057048E+03   -0.18375E-05   -0.22169E-06  4672   0.138E-02    0.217E-03
DAV:  25    -0.554442060402E+03   -0.33543E-05   -0.55620E-07  3880   0.102E-02    0.148E-03
DAV:  26    -0.554442062241E+03   -0.18391E-05   -0.32626E-07  3736   0.924E-03    0.777E-04
DAV:  27    -0.554442063138E+03   -0.89733E-06   -0.25884E-07  3616   0.689E-03    0.590E-04
DAV:  28    -0.554442063658E+03   -0.52014E-06   -0.19465E-07  3520   0.622E-03
   1 F= -.55444206E+03 E0= -.55444206E+03  d E =-.219489E-06  mag=    19.9999
```

```
  FREE ENERGIE OF THE ION-ELECTRON SYSTEM (eV)
  ---------------------------------------------------
  free  energy   TOTEN  =      -554.44206366 eV

  energy  without entropy=     -554.44206344  energy(sigma->0) =     -554.44206355
 POSITION                                       TOTAL-FORCE (eV/Angst)
 -----------------------------------------------------------------------------------
      0.13444      6.74649      5.94036        -0.015380      0.008520     -0.012117
      4.28811      6.74837      5.95142         0.009867      0.008715     -0.011789
      2.23173      8.44704      6.27067        -0.037542      0.014785     -0.003799
      6.38540      8.44892      6.28173        -0.043422      0.007533     -0.004036
      2.21536      6.27930      6.00713        -0.002014      0.033436      0.028569
      6.36903      6.28118      6.01818        -0.002704     -0.024144      0.022154
      8.44630      8.89200      6.30275         0.157058     -0.014996      0.010996
      4.31264      8.89013      6.29176        -0.053293     -0.015507      0.010003
      0.13316      4.80622      3.41447         0.042542      0.000164     -0.010358
      4.28683      4.80809      3.42553         0.040073     -0.000582     -0.010213
      2.03929      1.58287      2.22308        -0.059471     -0.040503      0.027051
      6.19296      1.58475      2.23413        -0.059085     -0.044370      0.029088
      1.96557      3.43368      5.25168        -0.033403     -0.015198      0.026463
      6.11924      3.43555      5.26273        -0.033211     -0.011347      0.027740
      0.20000      9.04786      3.35013         0.029430      0.016300      0.002161
      4.35367      9.04974      3.36118         0.033321      0.017511      0.003027
      0.14901      3.36972      1.26046         0.069832      0.002257      0.056186
      4.30267      3.37160      1.27151         0.068376      0.002912      0.055761
      2.31422      5.84015      8.78422         0.011507      0.041082     -0.061552
      6.46789      5.84203      8.79528         0.010913      0.040231     -0.064326
      0.17080      7.88324      9.20048        -0.010860     -0.013596     -0.019369
      4.32447      7.88512      9.21153        -0.012418     -0.014181     -0.018627
      2.22537      0.99717      9.46198        -0.028804      0.014857     -0.018820
      6.37904      0.99904      9.47303        -0.028387      0.017688     -0.013839
      4.15311      2.45111      7.12632         0.028245      0.015187     -0.032123
      8.30678      2.45298      7.13737         0.027336      0.016591     -0.031562
      2.07079      6.68162      3.08389        -0.054967     -0.032356      0.007106
      6.22446      6.68350      3.09495        -0.053539     -0.030991      0.006229
 -----------------------------------------------------------------------------------
    total drift:                                0.003799     -0.000438     -0.011128
```

## Frequencies at the wave vectors that the supercell holds, in THz

(0.500, 0.000, 0.000): 1.12 1.38 1.55 1.60 1.71 1.78 1.86 1.89 1.95 2.21 2.31 2.34 2.36 2.50 2.56 2.65 2.76 2.88 2.99 3.11 3.13 3.24 3.41 3.62 3.67 3.88 4.01 4.15 4.25 4.55 4.82 4.98 5.16 5.47 5.54 6.27 6.38 6.50 7.31 7.42 10.71 10.92

Further known sources of error: the form of the fit or interpolation.
